# The study of a defect in HSE06 for S1: Er3Al4O4F13

Its self-consistent runs, the preliminary ones and those for corrections included. Energies and band edges depend on the cutoff and k-points, and different programs and functionals share no zero. A gap that is reported also takes in k-points off these meshes
| Program | Functional | Cutoff (eV) | Cell | Å³/atom | k-points | Energy (eV) | Band edges on its mesh (eV) | Pressure (GPa) | Largest force (eV/Å) |
| --- | --- | --- | --- | --- | --- | --- | --- | --- | --- |
| VASP | r2scan (4f in the core) | 600 | Er3Al4O4F13 | 11.108 | 23 | −287.84590 |  | 1.247 | 0.0318 |
| VASP | r2scan (4f in the core) | 600 | Er3Al4O4F13 | 11.108 | 85 | −287.84581 |  | 1.245 | 0.0321 |
| VASP | r2scan (4f in the core) | 600 | Er3Al4O4F13 | 11.108 | 85 | −287.84581 |  | 1.256 | 0.0322 |
| Our DFT code | hse06 (4f in the core) | 500 | Er3Al4O4F13 | 11.108 | 14 | −33718.99167 | 4.8452 12.6188 |  |  |
| VASP | r2scan (4f in the core) | 600 | Er3Al4O4F13 | 11.108 | 38 | −287.84579 |  | 1.247 | 0.0317 |
| VASP | r2scan (4f in the core) | 420 | Er3Al4O4F13 | 11.108 | 38 | −287.98144 |  | −4.476 | 0.0492 |
| VASP | r2scan+rvv10 (4f in the core) | 420 | Er3Al4O4F13 | 11.108 | 38 | −283.13709 |  | −5.669 | 0.0675 |
| VASP | hse06 (4f in the core) | 420 | Er3Al4O4F13 | 11.108 | 7 | −192.91026 |  |  |  |
| Our DFT code | hse06 (4f in the core) | 500 | Er3Al4O4F13 | 11.108 | 7 | −33718.99126 | 4.8576 12.6190 |  |  |
| Our DFT code | pbesol (4f in the core) | 500 | Er3Al4O4F13 | 11.108 | 23 | −39698.10802 | 5.9011 11.4396 | 1.440 | 0.2088 |
| Our DFT code | pbesol (4f in the core) | 500 | Er3Al4O4F13 | 11.108 | 85 | −39698.10800 | 5.9011 11.4396 | 1.440 | 0.2088 |
| Our DFT code | pbesol (4f in the core) | 500 | Er3Al4O4F13 | 11.108 | 85 | −39698.10800 | 5.9011 11.4396 |  |  |
| Our DFT code | pbesol (4f in the core) | 500 | Er3Al4O4F13 | 11.108 | 23 | −39698.10802 | 5.9010 11.4397 |  |  |

Its other runs
| Program | Run | Functional | Cutoff or basis | Atoms | k-mesh | Charge | Energy (eV) | Levels round the gap (eV) |
| --- | --- | --- | --- | --- | --- | --- | --- | --- |
| VASP | supercell | pbesol | 420 eV | 96 | one point |  | −660.56913 | 1.726 1.771 7.739 8.035 |
| VASP | supercell | pbesol | 420 eV | 96 | one point | -1 | −657.72073 | 1.782 2.104 7.703 7.968 |
| VASP | supercell | pbesol | 420 eV | 96 | one point | -1 | −657.93291 | 1.820 2.364 7.728 7.963 |
| VASP | supercell | pbesol | 420 eV | 96 | one point | -1 | −658.17077 | 1.866 2.523 7.746 7.987 |
| VASP | supercell | pbesol | 420 eV | 96 | one point | +1 | −662.63962 | 1.691 1.893 4.862 7.742 |
| VASP | supercell | pbesol | 420 eV | 96 | one point | +1 | −662.04455 | 1.536 1.630 1.682 7.786 |
| VASP | supercell | pbesol | 420 eV | 96 | one point | +1 | −661.12295 | 1.708 1.960 3.560 7.706 |
| VASP | supercell | pbesol | 420 eV | 96 | one point | -1 | −658.16765 | 1.860 2.501 7.743 7.967 |
| VASP | supercell | pbesol | 420 eV | 96 | one point |  | −660.55619 | 1.675 1.751 7.765 7.999; 1.681 1.755 2.414 7.772 |
| VASP | supercell | pbesol | 420 eV | 96 | one point |  | −660.55489 | 1.663 1.759 7.765 8.004; 1.670 1.764 2.366 7.772 |
| VASP | supercell | pbesol | 420 eV | 96 | one point |  | −660.55723 | 1.670 1.753 7.767 8.007; 1.676 1.757 2.381 7.774 |
| VASP | supercell | r2scan+rvv10 | 420 eV | 96 | one point |  | −1132.60480 | 1.381 1.429 8.097 8.243 |
| VASP | supercell | r2scan+rvv10 | 420 eV | 96 | one point | -1 | −1129.80417 | 1.574 2.226 8.089 8.195 |
| VASP | supercell | r2scan+rvv10 | 420 eV | 96 | one point | +1 | −1133.78707 | 1.353 1.557 5.127 8.089 |
| VASP | supercell | r2scan+rvv10 | 420 eV | 96 | one point |  | −1132.11167 | 1.335 1.410 8.113 8.225; 1.350 1.415 2.774 8.117 |
| VASP | supercell | pbesol | 420 eV | 96 | one point |  | −660.56243 | 1.725 1.775 7.739 8.026 |
| VASP | supercell | hse06 | 420 eV | 96 | one point | +1 | −773.93003 | 0.492 0.694 5.957 8.517 |
| VASP | supercell | hse06 | 420 eV | 96 | one point |  | −771.80596 | 0.512 0.563 8.510 8.709 |
| VASP | supercell | hse06 | 420 eV | 96 | one point |  | −771.97148 | 0.475 0.553 8.535 8.687; 0.507 0.578 3.270 8.541 |
| VASP | supercell | hse06 | 420 eV | 96 | one point | -1 | −769.77771 | 0.722 1.363 8.506 8.654 |
